# Thermal expansion and heat capacity: CaAlSClO, polymorph S1

The nominal charges in CaAlSClO are Ca +2, Al +3, S -2, Cl -1 and O -2.

Thermal expansion and heat capacity of polymorph S1, from harmonic phonons in the learned potential
| At 300 K | Value | Error bar | The bar covers |
| --- | --- | --- | --- |
| Volume expansion, first order (10⁻⁶/K) | 17.7 | ±2.0 | supercell, mesh and strain; the two theories |
| Volume expansion, quasi-harmonic over volume (10⁻⁶/K) | 19.7 | ±2.0 | the two theories; the fit's range |
| Grüneisen parameter, αBV/Cv | 0.49 | ±0.06 | supercell, mesh and strain; the two theories |
| Cp (J/(K mol of atoms)) | 20.41 | ±0.01 | supercell, mesh and strain; the expansion's bar |
| Vibrational entropy (J/(K mol of atoms)) | 25.21 | ±0.01 | supercell, mesh and strain |
| Static bulk modulus (GPa) | 41.2 | ±0.1 | supercell, mesh and strain |
| Bulk modulus, quasi-harmonic over volume (GPa) | 39.0 | ±0.3 | the fit's range |
| Cp (J/(g K)) | 0.678 | ±0.001 | supercell, mesh and strain; the expansion's bar |
| Debye temperature of the hot limit, from the mean square frequency (K) | 696 | not calculated | nothing |

Linear expansion of S1 at 300 K, to first order (10⁻⁶/K)
| Run | Along a | Along b | Along c | Least principal value | Middle | Greatest |
| --- | --- | --- | --- | --- | --- | --- |
| Main | 3.7 | 3.5 | 9.5 | 1.3 | 3.5 | 12.9 |
| Repeated with other settings | 3.8 | 3.6 | 9.4 | 1.2 | 3.6 | 13.0 |

Against temperature
| T (K) | Volume expansion, first order (10⁻⁶/K) | Volume expansion, quasi-harmonic over volume (10⁻⁶/K) | Cp, first order (J/(g K)) | Bulk modulus, quasi-harmonic over volume (GPa) |
| --- | --- | --- | --- | --- |
| 100 | 5.5 | 6.3 | 0.357 | 40.3 |
| 200 | 14.1 | 15.4 | 0.576 | 39.7 |
| 300 | 17.7 | 19.7 | 0.678 | 39.0 |
| 400 | 19.6 | 22.3 | 0.732 | 38.3 |
| 600 | 21.2 | 25.5 | 0.784 | 36.9 |
| 900 | 22.1 | 29.2 | 0.813 | 34.6 |

Sources of the error bar on the first-order volume expansion of S1, added in quadrature
| Source | Arithmetic | Change (10⁻⁶/K) |
| --- | --- | --- |
| supercell, mesh and strain | 17.76 − 17.72 | 0.04 |
| the two theories | 19.73 − 17.72 | 2.01 |

Limits and warnings
No bar covers anharmonicity beyond the quasi-harmonic level or the functional's error.
For Cl in S1 40% of the rms force isn't harmonic at 600 K, so that element's motion is rough from there.
No separate long-range electric term is added to the phonons, so the splitting of longitudinal from transverse optical modes is missing at Γ and rough near it.
Values above room temperature assume that the phase survives.

Wall time and hardware
The relaxation and the phonons at rest, under strain and at each volume, with their tests, in the learned potential, for S1 (20 atoms in the cell): 51 s on one H100 and 20 CPU cores, both shared with up to five other calculations.
